# A search for the voltage window for F1-1: Na9CaCu9Hg6Pd2Br36

Its self-consistent runs, the preliminary ones and those for corrections included. Energies and band edges depend on the cutoff and k-points, and different programs and functionals share no zero
| Program | Functional | Cutoff (eV) | Cell | Å³/atom | k-points | Energy (eV) | Pressure (GPa) | Largest force (eV/Å) |
| --- | --- | --- | --- | --- | --- | --- | --- | --- |
| VASP | r2scan+rvv10 (spin) | 500 | Ca1Br2 | 35.056 | 20 | −44.69833 |  | 0.0141 |
| VASP | r2scan+rvv10 | 600 | Ca1Br2 | 32.363 | 12 | −44.72710 | −0.009 | 0.0012 |
| VASP | r2scan+rvv10 | 600 | Ca1Br2 | 32.318 | 12 | −44.72714 | −0.000 | 0.0004 |
| VASP | r2scan+rvv10 | 600 | Ca1Br2 | 32.318 | 60 | −44.73030 | −0.004 | 0.0033 |
| VASP | r2scan+rvv10 (spin) | 500 | Br4Cu3 | 24.373 | 6 | −86.81515 |  | 0.0419 |
| VASP | r2scan+rvv10 | 600 | Br4Cu3 | 23.673 | 8 | −86.79821 | 0.002 | 0.0011 |
| VASP | r2scan+rvv10 (spin) | 500 | Br4Cu3 | 23.673 | 10 | −86.76819 |  | 0.0186 |
| VASP | r2scan+rvv10 | 500 | Br4Cu3 | 23.673 | 10 | −86.76499 |  | 0.0056 |
| VASP | r2scan+rvv10 (spin) | 500 | Br4Cu3 | 23.673 | 18 | −86.76785 |  | 0.0176 |
| VASP | r2scan+rvv10 (spin) | 500 | Br8Cu6 | 23.673 | 13 | −173.54582 |  | 0.0093 |
| VASP | r2scan+rvv10 | 500 | Br4Cu3 | 23.673 | 14 | −86.76822 |  | 0.0040 |
| VASP | r2scan+rvv10 (spin) | 600 | Br4Cu3 | 23.673 | 20 | −86.77556 | 0.049 | 0.0066 |
| VASP | r2scan+rvv10 (spin) | 600 | Br4Cu3 | 23.673 | 20 | −86.77556 | 0.066 | 0.0067 |
| VASP | r2scan+rvv10 (spin) | 500 | Hg2Br4 | 34.572 | 9 | −152.83681 |  | 0.0221 |
| VASP | r2scan+rvv10 | 600 | Hg2Br4 | 32.119 | 7 | −152.87808 | 0.015 | 0.0023 |
| VASP | r2scan+rvv10 | 600 | Hg2Br4 | 32.093 | 7 | −152.87812 | 0.001 | 0.0008 |
| VASP | r2scan+rvv10 | 600 | Hg2Br4 | 32.093 | 32 | −152.90248 | −0.039 | 0.0151 |
| VASP | r2scan+rvv10 (spin) | 500 | Na1Br1 | 26.321 | 10 | −19.96829 |  | 0.0000 |
| VASP | r2scan+rvv10 | 600 | Na1Br1 | 25.461 | 8 | −19.97009 | 0.025 | 0.0000 |
| VASP | r2scan+rvv10 | 600 | Na1Br1 | 25.461 | 20 | −19.97332 | 0.043 | 0.0000 |
| VASP | r2scan+rvv10 (spin) | 500 | Pd4Br8 | 29.590 | 8 | −193.35502 |  | 0.1436 |
| VASP | r2scan+rvv10 | 600 | Pd4Br8 | 26.268 | 6 | −193.61720 | −0.023 | 0.0085 |
| VASP | r2scan+rvv10 | 600 | Pd4Br8 | 25.935 | 6 | −193.64694 | 0.055 | 0.0117 |
| VASP | r2scan+rvv10 | 600 | Pd4Br8 | 25.935 | 24 | −193.62685 | 0.113 | 0.0364 |
| VASP | r2scan+rvv10 (spin) | 500 | Hg1Pd3 | 16.171 | 12 | −112.62493 |  | 0.0000 |
| VASP | r2scan+rvv10 | 600 | Hg1Pd3 | 15.916 | 21 | −112.62459 | −0.029 | 0.0000 |
| VASP | r2scan+rvv10 (spin) | 500 | Hg1Pd3 | 15.916 | 48 | −112.59358 |  | 0.0000 |
| VASP | r2scan+rvv10 | 500 | Hg1Pd3 | 15.916 | 48 | −112.59358 |  | 0.0000 |
| VASP | r2scan+rvv10 | 600 | Hg1Pd3 | 15.916 | 180 | −112.63591 | −0.100 | 0.0000 |
| VASP | r2scan+rvv10 (spin) | 500 | Ca2Br4 | 33.044 | 10 | −89.39726 |  | 0.0088 |
| VASP | r2scan+rvv10 | 600 | Ca2Br4 | 32.119 | 9 | −89.41488 | 0.013 | 0.0070 |
| VASP | r2scan+rvv10 | 600 | Ca2Br4 | 32.119 | 30 | −89.42229 | 0.006 | 0.0086 |
| VASP | r2scan+rvv10 (spin) | 500 | Hg4Pd8 | 16.740 | 12 | −365.77310 |  | 0.0613 |
| VASP | r2scan+rvv10 | 600 | Hg4Pd8 | 16.401 | 12 | −365.93810 | 0.045 | 0.0126 |
| VASP | r2scan+rvv10 (spin) | 500 | Hg4Pd8 | 16.401 | 30 | −365.84496 |  | 0.0248 |
| VASP | r2scan+rvv10 | 500 | Hg4Pd8 | 16.401 | 30 | −365.84496 |  | 0.0243 |
| VASP | r2scan+rvv10 | 600 | Hg4Pd8 | 16.401 | 54 | −365.95079 | −0.085 | 0.0279 |
| VASP | r2scan+rvv10 (spin) | 500 | Hg3Pd5 | 16.907 | 14 | −253.15297 |  | 0.0484 |
| VASP | r2scan+rvv10 | 600 | Hg3Pd5 | 16.620 | 16 | −253.24622 | 0.018 | 0.0045 |
| VASP | r2scan+rvv10 (spin) | 500 | Hg3Pd5 | 16.620 | 39 | −253.19622 |  | 0.0222 |
| VASP | r2scan+rvv10 | 500 | Hg3Pd5 | 16.620 | 39 | −253.19622 |  | 0.0191 |
| VASP | r2scan+rvv10 | 600 | Hg3Pd5 | 16.620 | 64 | −253.26907 | −0.194 | 0.0175 |
| VASP | r2scan+rvv10 (spin) | 500 | Cu1Br2 | 26.132 | 21 | −37.89992 |  | 0.0207 |
| VASP | r2scan+rvv10 (spin) | 600 | Cu1Br2 | 25.217 | 21 | −37.93072 | −0.018 | 0.0063 |
| VASP | r2scan+rvv10 (spin) | 600 | Cu1Br2 | 25.122 | 21 | −37.93105 | 0.013 | 0.0013 |
| VASP | r2scan+rvv10 (spin) | 600 | Cu1Br2 | 25.122 | 117 | −37.93084 | 0.036 | 0.0017 |
| VASP | r2scan+rvv10 | 500 | Cu1Br2 | 25.122 | 36 | −37.80992 |  | 0.0084 |
| VASP | r2scan+rvv10 (spin) | 500 | Cu1Br2 | 25.122 | 36 | −37.93491 |  | 0.0014 |
| VASP | r2scan+rvv10 (spin) | 500 | Cu2Br4 | 25.122 | 34 | −75.84621 |  | 0.0132 |
| VASP | r2scan+rvv10 (spin) | 500 | Cu1Br2 | 25.122 | 41 | −37.93497 |  | 0.0012 |
| VASP | r2scan+rvv10 (spin) | 500 | Cu2Br4 | 25.122 | 21 | −75.87163 |  | 0.0099 |
| VASP | r2scan+rvv10 (spin) | 500 | Cu2Br4 | 25.122 | 28 | −75.88803 |  | 0.0115 |
| VASP | r2scan+rvv10 (spin) | 500 | Cu1Br2 | 25.122 | 50 | −37.93508 |  | 0.0010 |
| VASP | r2scan+rvv10 (spin) | 500 | Cu2Br4 | 25.122 | 37 | −75.85666 |  | 0.0209 |
| VASP | r2scan+rvv10 (spin) | 500 | Cu1Br2 | 25.122 | 46 | −37.93512 |  | 0.0007 |
| VASP | r2scan+rvv10 (spin) | 600 | Cu2Br4 | 25.122 | 50 | −75.88121 | −0.038 | 0.0110 |
| VASP | r2scan+rvv10 (spin) | 500 | Cu1Br2 | 26.132 | 57 | −37.90015 |  | 0.0210 |
| VASP | r2scan+rvv10 (spin) | 500 | Cu2Br4 | 26.132 | 34 | −75.85753 |  | 0.0291 |
| VASP | r2scan+rvv10 (spin) | 500 | Cu1Br2 | 26.132 | 60 | −37.90014 |  | 0.0207 |
| VASP | r2scan+rvv10 (spin) | 600 | Cu2Br4 | 24.938 | 13 | −75.88659 | −0.019 | 0.0042 |
| VASP | r2scan+rvv10 (spin) | 600 | Cu2Br4 | 24.890 | 17 | −75.88864 | 0.009 | 0.0015 |
| VASP | r2scan+rvv10 (spin) | 600 | Cu2Br4 | 24.890 | 43 | −75.88855 | 0.021 | 0.0007 |
| VASP | r2scan+rvv10 (spin) | 500 | Hg1Pd1 | 17.500 | 24 | −70.24455 |  | 0.0000 |
| VASP | r2scan+rvv10 | 600 | Hg1Pd1 | 17.203 | 60 | −70.27055 | −0.062 | 0.0000 |
| VASP | r2scan+rvv10 (spin) | 500 | Hg1Pd1 | 17.203 | 120 | −70.24544 |  | 0.0000 |
| VASP | r2scan+rvv10 | 500 | Hg1Pd1 | 17.203 | 120 | −70.24544 |  | 0.0000 |
| VASP | r2scan+rvv10 | 600 | Hg1Pd1 | 17.203 | 288 | −70.26401 | 0.210 | 0.0000 |
| VASP | r2scan+rvv10 (spin) | 500 | Ca1Na2Br4 | 30.550 | 11 | −84.62855 |  | 0.0292 |
| VASP | r2scan+rvv10 | 600 | Ca1Na2Br4 | 29.218 | 8 | −84.64713 | 0.040 | 0.0013 |
| VASP | r2scan+rvv10 | 600 | Ca1Na2Br4 | 29.218 | 24 | −84.65698 | 0.032 | 0.0034 |
| VASP | r2scan+rvv10 (spin) | 500 | Pd6Br12 | 29.784 | 6 | −290.00830 |  | 0.1121 |
| VASP | r2scan+rvv10 | 600 | Pd6Br12 | 26.311 | 4 | −290.37679 | −0.017 | 0.0077 |
| VASP | r2scan+rvv10 | 600 | Pd6Br12 | 26.311 | 12 | −290.35720 | 0.070 | 0.0148 |
| VASP | r2scan+rvv10 (spin) | 500 | Cu4Br4 | 26.969 | 8 | −97.07537 |  | 0.1746 |
| VASP | r2scan+rvv10 | 600 | Cu4Br4 | 24.222 | 8 | −97.15134 | 0.022 | 0.0049 |
| VASP | r2scan+rvv10 | 600 | Cu4Br4 | 24.191 | 8 | −97.15172 | 0.004 | 0.0036 |
| VASP | r2scan+rvv10 | 600 | Cu4Br4 | 24.191 | 34 | −97.15339 | −0.065 | 0.0045 |
| VASP | r2scan+rvv10 | 600 | Cu4Br4 | 24.191 | 24 | −97.15335 | −0.057 | 0.0045 |
| VASP | r2scan+rvv10 (spin) | 500 | Cu1Pd1 | 13.234 | 19 | −31.80326 |  | 0.0000 |
| VASP | r2scan+rvv10 | 600 | Cu1Pd1 | 13.066 | 40 | −31.85589 | 0.115 | 0.0000 |
| VASP | r2scan+rvv10 (spin) | 500 | Cu1Pd1 | 13.066 | 70 | −31.84622 |  | 0.0000 |
| VASP | r2scan+rvv10 | 500 | Cu1Pd1 | 13.066 | 70 | −31.84622 |  | 0.0000 |
| VASP | r2scan+rvv10 | 600 | Cu1Pd1 | 13.066 | 168 | −31.85697 | 0.008 | 0.0000 |
| VASP | r2scan+rvv10 (spin) | 500 | Br3Cu2 | 25.634 | 15 | −62.24833 |  | 0.0645 |
| VASP | r2scan+rvv10 | 600 | Br3Cu2 | 24.327 | 19 | −62.25637 | 0.004 | 0.0127 |
| VASP | r2scan+rvv10 (spin) | 500 | Br3Cu2 | 24.327 | 26 | −62.25817 |  | 0.0196 |
| VASP | r2scan+rvv10 | 500 | Br3Cu2 | 24.327 | 26 | −62.24732 |  | 0.0163 |
| VASP | r2scan+rvv10 (spin) | 500 | Br3Cu2 | 24.327 | 26 | −62.24732 |  | 0.0152 |
| VASP | r2scan+rvv10 (spin) | 500 | Br6Cu4 | 24.327 | 24 | −124.51772 |  | 0.0254 |
| VASP | r2scan+rvv10 | 500 | Br3Cu2 | 24.327 | 30 | −62.25774 |  | 0.0250 |
| VASP | r2scan+rvv10 (spin) | 600 | Br3Cu2 | 24.327 | 77 | −62.25594 | 0.063 | 0.0241 |
| VASP | r2scan+rvv10 (spin) | 500 | Cu6Pd4 | 12.902 | 10 | −148.55956 |  | 0.0297 |
| VASP | r2scan+rvv10 | 600 | Cu6Pd4 | 12.665 | 12 | −148.67848 | 0.262 | 0.0060 |
| VASP | r2scan+rvv10 (spin) | 500 | Cu6Pd4 | 12.665 | 40 | −148.60559 |  | 0.0303 |
| VASP | r2scan+rvv10 | 500 | Cu6Pd4 | 12.665 | 40 | −148.60558 |  | 0.0294 |
| VASP | r2scan+rvv10 | 600 | Cu6Pd4 | 12.665 | 56 | −148.62064 | 0.660 | 0.0280 |
| VASP | r2scan+rvv10 (spin) | 500 | Na2Ca2Br6 | 29.356 | 10 | −129.21463 |  | 0.0322 |
| VASP | r2scan+rvv10 | 600 | Na2Ca2Br6 | 28.523 | 6 | −129.24501 | 0.020 | 0.0073 |
| VASP | r2scan+rvv10 | 600 | Na2Ca2Br6 | 28.523 | 23 | −129.24973 | 0.025 | 0.0071 |
